# Searches of neighbouring compositions: KRb3Ca6Au2F18

DFT here is VASP in r²SCAN+rVV10. “The potential” is a learned interatomic potential.

Rb2Ca5AuF13, as DFT relaxed it:
P2/m; a 10.934, b 3.739, c 16.685, α 90.0, β 91.9, γ 90.0
Rb 2n 0.854 0.500 0.887
Rb 2n 0.756 0.500 0.127
Ca 2n 0.755 0.500 0.622
Ca 2m 0.493 0.000 0.271
Ca 2n 0.743 0.500 0.386
Ca 1g 0.500 0.000 0.500
Ca 2m 0.985 0.000 0.277
Ca 1c 0.000 0.000 0.500
Au 2m 0.589 0.000 0.934
F 2n 0.614 0.500 0.270
F 2m 0.629 0.000 0.620
F 2n 0.873 0.500 0.503
F 2m 0.868 0.000 0.388
F 2m 0.440 0.000 0.862
F 2n 0.891 0.500 0.732
F 2n 0.365 0.500 0.256
F 2m 0.880 0.000 0.616
F 2m 0.748 0.000 0.996
F 2n 0.626 0.500 0.503
F 2m 0.617 0.000 0.386
F 2m 0.032 0.000 0.857
F 2n 0.864 0.500 0.273
Rb has 5 or 8 F at 2.63–2.98 Å; Ca has 7 or 8 F at 2.24–2.46 Å; Au has 2 F at 1.99–2.00 Å.

The relaxation of Rb2Ca5AuF13 on the coarser k-mesh, printed by the script:
step   energy/eV  volume/Å³  force/(eV/Å)  pressure/GPa  cycles
   1   -505.9377    686.281        0.2718        -0.324      12
   2  -505.93102    672.637        0.2716         0.576      15
   3  -505.96392    680.828        0.0527         0.037      16
   4  -505.96408    681.716        0.0205        -0.101      21

VASP's OSZICAR for Rb2Ca5AuF13, on the final 6×2×2 k-mesh:
       N       E                     dE             d eps       ncg     rms          rms(c)
DAV:   1    -0.506065008835E+03   -0.50607E+03   -0.93730E+00 11224   0.161E+01    0.916E+00
DAV:   2    -0.505988024683E+03    0.76984E-01   -0.89571E-01 12448   0.659E+00    0.631E+00
DAV:   3    -0.505976801083E+03    0.11224E-01   -0.19081E-01 14128   0.200E+00    0.426E+00
DAV:   4    -0.505977589937E+03   -0.78885E-03   -0.40397E-02 14384   0.106E+00    0.556E-01
DAV:   5    -0.505977999586E+03   -0.40965E-03   -0.11675E-02 14128   0.599E-01    0.733E-01
DAV:   6    -0.505978225378E+03   -0.22579E-03   -0.33098E-03 14464   0.247E-01    0.276E-01
DAV:   7    -0.505978195072E+03    0.30306E-04   -0.15580E-03 14000   0.207E-01    0.416E-01
DAV:   8    -0.505978228791E+03   -0.33719E-04   -0.61471E-04 14368   0.110E-01    0.266E-01
DAV:   9    -0.505978225647E+03    0.31443E-05   -0.15578E-04 11744   0.599E-02    0.279E-01
DAV:  10    -0.505978187793E+03    0.37853E-04   -0.78659E-05  9224   0.733E-02    0.474E-02
DAV:  11    -0.505978196814E+03   -0.90212E-05   -0.37058E-05  7048   0.521E-02
   1 F= -.50597820E+03 E0= -.50597820E+03  d E =-.191289E-33

Rb2Ca4AuF11, as DFT relaxed it:
P-1; a 3.710, b 5.599, c 27.641, α 92.3, β 91.5, γ 90.1
Rb 2i 0.823 0.793 0.905
Rb 2i 0.243 0.744 0.462
Ca 2i 0.686 0.692 0.186
Ca 2i 0.226 0.231 0.387
Ca 2i 0.288 0.283 0.676
Ca 2i 0.803 0.795 0.751
Au 2i 0.501 0.703 0.038
F 2i 0.310 0.811 0.975
F 2i 0.816 0.061 0.821
F 2i 0.302 0.543 0.747
F 2i 0.698 0.955 0.252
F 2i 0.212 0.968 0.320
F 2i 0.212 0.468 0.321
F 2i 0.243 0.245 0.467
F 2i 0.274 0.518 0.607
F 2i 0.275 0.021 0.608
F 2i 0.322 0.395 0.895
F 2i 0.185 0.448 0.183
Rb has 6 or 8 F at 2.60–3.02 Å; Ca has 7 or 8 F at 2.20–2.43 Å; Au has 2 F at 1.99–2.03 Å.

The relaxation of Rb2Ca4AuF11 on the coarser k-mesh, printed by the script:
step   energy/eV  volume/Å³  force/(eV/Å)  pressure/GPa  cycles
   1  -445.52053     578.81        0.2769         -0.32       5
   2  -445.52183    567.307        0.2672          0.76      17
   3  -445.54973    572.569         0.068        -0.032       5
   4  -445.55167    573.496        0.0256        -0.025      20

VASP's OSZICAR for Rb2Ca4AuF11, on the final 6×4×1 k-mesh:
       N       E                     dE             d eps       ncg     rms          rms(c)
DAV:   1     0.716035353982E+04    0.71604E+04   -0.15005E+05  5792   0.192E+03
DAV:   2     0.972610801647E+03   -0.61877E+04   -0.59526E+04  6936   0.976E+02
DAV:   3    -0.419735975031E+03   -0.13923E+04   -0.13318E+04 10376   0.499E+02
DAV:   4    -0.594699862709E+03   -0.17496E+03   -0.17158E+03 10192   0.235E+02
DAV:   5    -0.612806377672E+03   -0.18107E+02   -0.17668E+02 10744   0.634E+01
DAV:   6    -0.615774335176E+03   -0.29680E+01   -0.29008E+01 10144   0.230E+01    0.369E+02
DAV:   7    -0.475007511879E+03    0.14077E+03   -0.48607E+01  8384   0.380E+01    0.139E+02
DAV:   8    -0.465053349605E+03    0.99542E+01   -0.94082E+00 10168   0.180E+01    0.463E+01
DAV:   9    -0.457413214316E+03    0.76401E+01   -0.67240E+00 10316   0.122E+01    0.304E+01
DAV:  10    -0.449926579409E+03    0.74866E+01   -0.89007E+00  9896   0.151E+01    0.272E+01
DAV:  11    -0.445533876448E+03    0.43927E+01   -0.15305E+01  9616   0.186E+01    0.234E+01
DAV:  12    -0.445721117618E+03   -0.18724E+00   -0.15347E+00 10456   0.734E+00    0.194E+01
DAV:  13    -0.445634903775E+03    0.86214E-01   -0.13872E+00  8408   0.841E+00    0.107E+01
DAV:  14    -0.445641202043E+03   -0.62983E-02   -0.16199E+00  9888   0.520E+00    0.116E+01
DAV:  15    -0.445608756306E+03    0.32446E-01   -0.34891E-01  9904   0.413E+00    0.218E+00
DAV:  16    -0.445597613320E+03    0.11143E-01   -0.59131E-02 10912   0.122E+00    0.462E+00
DAV:  17    -0.445596703352E+03    0.90997E-03   -0.66320E-03 10768   0.411E-01    0.507E+00
DAV:  18    -0.445595330253E+03    0.13731E-02   -0.16139E-03 10864   0.229E-01    0.502E+00
DAV:  19    -0.445567683960E+03    0.27646E-01   -0.39459E-02  9368   0.146E+00    0.770E-01
DAV:  20    -0.445564947254E+03    0.27367E-02   -0.25230E-02 10104   0.880E-01    0.375E+00
DAV:  21    -0.445564416694E+03    0.53056E-03   -0.35441E-03  9496   0.356E-01    0.317E+00
DAV:  22    -0.445561423279E+03    0.29934E-02   -0.14360E-03  9640   0.622E-01    0.160E+00
DAV:  23    -0.445558418868E+03    0.30044E-02   -0.66527E-03  9928   0.802E-01    0.189E+00
DAV:  24    -0.445558613797E+03   -0.19493E-03   -0.29312E-03  8752   0.254E-01    0.170E+00
DAV:  25    -0.445558611879E+03    0.19182E-05   -0.27821E-04  9264   0.994E-02    0.201E+00
DAV:  26    -0.445558523159E+03    0.88719E-04   -0.45743E-05  6488   0.392E-02    0.203E+00
DAV:  27    -0.445557871025E+03    0.65213E-03   -0.74246E-05  7184   0.106E-01    0.176E+00
DAV:  28    -0.445554604925E+03    0.32661E-02   -0.46180E-03  9368   0.865E-01    0.231E-01
DAV:  29    -0.445554899433E+03   -0.29451E-03   -0.33055E-03  8744   0.336E-01    0.297E-01
DAV:  30    -0.445554868197E+03    0.31236E-04   -0.27111E-04  8696   0.104E-01    0.314E-01
DAV:  31    -0.445554890927E+03   -0.22730E-04   -0.55241E-05  7256   0.603E-02    0.216E-01
DAV:  32    -0.445554801377E+03    0.89550E-04   -0.87261E-05  7776   0.765E-02    0.129E-01
DAV:  33    -0.445554574525E+03    0.22685E-03   -0.39352E-04  9080   0.201E-01    0.499E-01
DAV:  34    -0.445554046650E+03    0.52788E-03   -0.39392E-04  9320   0.372E-01    0.578E-01
DAV:  35    -0.445554035981E+03    0.10669E-04   -0.12435E-03  9560   0.246E-01    0.740E-01
DAV:  36    -0.445553690903E+03    0.34508E-03   -0.26323E-04  8936   0.157E-01    0.414E-01
DAV:  37    -0.445553457565E+03    0.23334E-03   -0.43172E-04  9468   0.211E-01    0.204E-01
DAV:  38    -0.445553474158E+03   -0.16593E-04   -0.32157E-04  8144   0.915E-02    0.148E-01
DAV:  39    -0.445553471751E+03    0.24064E-05   -0.20649E-05  5240   0.372E-02
   1 F= -.44555347E+03 E0= -.44555347E+03  d E =-.638931E-44

Rb2Ca2AuF7, as DFT relaxed it:
C2/m; a 22.081, b 3.643, c 11.090, α 90.0, β 101.4, γ 90.0
Rb 4i 0.402 0.500 0.215
Rb 4i 0.087 0.000 0.399
Ca 4i 0.295 0.000 0.901
Ca 4i 0.280 0.000 0.378
Au 4i 0.049 0.500 0.113
F 4i 0.188 0.000 0.221
F 4i 0.102 0.500 0.987
F 4i 0.004 0.500 0.253
F 4i 0.296 0.500 0.022
F 4i 0.205 0.000 0.491
F 4i 0.215 0.000 0.740
F 4i 0.115 0.500 0.590
Rb has 5 or 8 F at 2.60–2.91 Å; Ca has 7 F at 2.25–2.39 Å; Au has 2 F at 2.00 Å.

The relaxation of Rb2Ca2AuF7 on the coarser k-mesh, printed by the script:
step   energy/eV  volume/Å³  force/(eV/Å)  pressure/GPa  cycles
   1  -325.28425    441.845        0.2749        -0.154      13
   2  -325.28431     433.06        0.2775         0.545      20
   3  -325.30697    437.262        0.0261         0.008      18

VASP's OSZICAR for Rb2Ca2AuF7, on the final 7×2×2 k-mesh:
       N       E                     dE             d eps       ncg     rms          rms(c)
DAV:   1    -0.325390539071E+03   -0.32539E+03   -0.72089E+00  7160   0.214E+01    0.754E+01
DAV:   2    -0.325402306590E+03   -0.11768E-01   -0.16660E+00  8248   0.103E+01    0.470E+01
DAV:   3    -0.325330010461E+03    0.72296E-01   -0.36934E-01  8000   0.560E+00    0.954E+00
DAV:   4    -0.325323608786E+03    0.64017E-02   -0.82136E-02  8160   0.240E+00    0.183E+00
DAV:   5    -0.325316640657E+03    0.69681E-02   -0.33146E-02  8536   0.140E+00    0.226E+00
DAV:   6    -0.325315246045E+03    0.13946E-02   -0.89577E-03  8512   0.674E-01    0.560E-01
DAV:   7    -0.325313696011E+03    0.15500E-02   -0.41397E-03  8272   0.559E-01    0.216E-01
DAV:   8    -0.325313545386E+03    0.15062E-03   -0.17357E-03  8576   0.235E-01    0.535E-01
DAV:   9    -0.325312955128E+03    0.59026E-03   -0.15054E-03  7608   0.327E-01    0.344E-01
DAV:  10    -0.325312949529E+03    0.55987E-05   -0.56228E-04  8528   0.148E-01    0.196E-01
DAV:  11    -0.325312949356E+03    0.17373E-06   -0.21777E-04  8328   0.989E-02    0.620E-02
DAV:  12    -0.325312945141E+03    0.42147E-05   -0.28159E-05  4976   0.487E-02
   1 F= -.32531295E+03 E0= -.32531295E+03  d E =-.348564E-29

RbCa3AuF8, as DFT relaxed it:
P1; a 3.686, b 6.916, c 16.121, α 95.1, β 96.0, γ 90.1
Rb 0.133 0.711 0.093
Rb 0.842 0.054 0.471
Ca 0.543 0.991 0.902
Ca 0.039 0.459 0.891
Ca 0.779 0.594 0.319
Ca 0.450 0.267 0.695
Ca 0.954 0.774 0.703
Ca 0.369 0.560 0.512
Au 0.628 0.231 0.116
Au 0.085 0.121 0.264
F 0.889 0.737 0.554
F 0.432 0.598 0.654
F 0.320 0.738 0.391
F 0.933 0.086 0.660
F 0.877 0.851 0.244
F 0.480 0.934 0.759
F 0.602 0.973 0.048
F 0.516 0.285 0.840
F 0.575 0.580 0.966
F 0.064 0.167 0.948
F 0.266 0.396 0.296
F 0.975 0.456 0.749
F 0.834 0.440 0.434
F 0.383 0.267 0.553
F 0.670 0.499 0.177
F 0.028 0.789 0.867
Rb has 7 F at 2.63–3.09 Å; Ca has 7 or 8 F at 2.19–2.61 Å; Au has 2 F at 2.00–2.02 Å.

The relaxation of RbCa3AuF8 on the coarser k-mesh, printed by the script:
step   energy/eV  volume/Å³  force/(eV/Å)  pressure/GPa  cycles
   1  -336.17618    411.533        0.2873        -0.295      14
   2  -336.17892    403.352        0.2926         0.756      22
   3   -336.2003    407.121        0.0383        -0.016      16

VASP's OSZICAR for RbCa3AuF8, on the final 6×4×2 k-mesh:
       N       E                     dE             d eps       ncg     rms          rms(c)
DAV:   1    -0.336279445583E+03   -0.33628E+03   -0.63225E+00 12664   0.217E+01    0.573E+01
DAV:   2    -0.336218425247E+03    0.61020E-01   -0.83810E-01 14408   0.891E+00    0.354E+01
DAV:   3    -0.336215830615E+03    0.25946E-02   -0.39263E-01 15208   0.516E+00    0.694E+00
DAV:   4    -0.336201209319E+03    0.14621E-01   -0.10478E-01 15896   0.331E+00    0.312E+00
DAV:   5    -0.336203131111E+03   -0.19218E-02   -0.22483E-02 15888   0.718E-01    0.190E+00
DAV:   6    -0.336203236611E+03   -0.10550E-03   -0.46267E-03 16032   0.385E-01    0.626E-01
DAV:   7    -0.336203308096E+03   -0.71484E-04   -0.12570E-03 16152   0.232E-01    0.979E-01
DAV:   8    -0.336203285512E+03    0.22584E-04   -0.61899E-04 15864   0.229E-01    0.486E-01
DAV:   9    -0.336203299692E+03   -0.14180E-04   -0.29133E-04 16120   0.105E-01    0.369E-01
DAV:  10    -0.336203296840E+03    0.28526E-05   -0.65303E-05 10792   0.477E-02
   1 F= -.33620330E+03 E0= -.33620330E+03  d E =-.560848E-11

RbAuF4, as DFT relaxed it:
I4/mcm; a 6.042, b 6.042, c 12.011, α 90.0, β 90.0, γ 90.0
Rb 4a 0.500 0.500 0.250
Au 4d 0.500 0.000 0.500
F 16l 0.161 0.339 0.113
Rb has 8 F at 2.80 Å; Au has 4 F at 1.93 Å.

The relaxation of RbAuF4 on the coarser k-mesh, printed by the script:
step   energy/eV  volume/Å³  force/(eV/Å)  pressure/GPa  cycles
   1  -176.40883    227.817        0.0092        -0.753      11
   2  -176.42503    223.288        0.0048        -0.277      21
   3  -176.43381    219.284        0.0125         0.098      18
   4  -176.43439    219.239        0.0066         0.026      21

VASP's OSZICAR for RbAuF4, on the final 4×4×4 k-mesh:
       N       E                     dE             d eps       ncg     rms          rms(c)
DAV:   1    -0.176455778142E+03   -0.17646E+03   -0.25040E+00  3068   0.157E+01    0.202E+01
DAV:   2    -0.176437645343E+03    0.18133E-01   -0.23169E-01  3816   0.586E+00    0.156E+01
DAV:   3    -0.176445170831E+03   -0.75255E-02   -0.11490E-01  3628   0.299E+00    0.183E+01
DAV:   4    -0.176435840889E+03    0.93299E-02   -0.48757E-02  3720   0.162E+00    0.912E-01
DAV:   5    -0.176436668038E+03   -0.82715E-03   -0.77327E-03  3704   0.633E-01    0.871E-01
DAV:   6    -0.176436895767E+03   -0.22773E-03   -0.26091E-03  3824   0.222E-01    0.117E+00
DAV:   7    -0.176436915233E+03   -0.19466E-04   -0.46164E-04  3564   0.128E-01    0.623E-01
DAV:   8    -0.176436919871E+03   -0.46379E-05   -0.56721E-05  2752   0.420E-02    0.354E-01
DAV:   9    -0.176436930797E+03   -0.10926E-04   -0.56287E-05  2524   0.378E-02    0.283E-01
DAV:  10    -0.176436927370E+03    0.34271E-05   -0.10283E-05  1904   0.255E-02
   1 F= -.17643693E+03 E0= -.17643693E+03  d E =-.303684E-20

The lowest states of the two searches for Rb2Ca2AuF7, in the potential:
group  atoms  Å³/atom  meV/atom
C2/m      24    18.41       0.0
C2/m      24    18.09       0.6
Cm        24    18.30       1.4
C2/m      48    18.43       4.1
P1        24    17.76       7.9
P21/m     24    18.04      11.0
P1        24    17.84      12.8
C2/m      24    20.11      13.1
P21/m     24    20.38      14.2
P1        48    18.65      16.9
P1        48    18.58      17.5
P-1       24    17.23      19.3

The lowest of them:
C2/m; a 22.145, b 3.663, c 11.122, α 90.0, β 101.7, γ 90.0
Rb 4i 0.402 0.500 0.212
Rb 4i 0.085 0.000 0.404
Ca 4i 0.294 0.000 0.900
Ca 4i 0.280 0.000 0.379
Au 4i 0.050 0.500 0.117
F 4i 0.191 0.000 0.220
F 4i 0.102 0.500 0.991
F 4i 0.005 0.500 0.253
F 4i 0.296 0.500 0.022
F 4i 0.204 0.000 0.490
F 4i 0.214 0.000 0.738
F 4i 0.115 0.500 0.591
Rb has 5 or 8 F at 2.62–2.94 Å; Ca has 7 F at 2.26–2.38 Å; Au has 2 F at 1.98–1.99 Å.

The lowest states of the two searches for Rb2Ca4AuF11, in the potential:
group  atoms  Å³/atom  meV/atom
P-1       36    16.08       0.0
P1        36    16.10       1.3
P21       36    15.95       1.6
P1        36    16.06       2.1
P1        36    16.28       4.4
P1        36    16.16       6.0
P1        36    16.66       9.8
P1        36    16.82       9.8
P1        36    16.71      10.6
P1        36    16.04      10.8
C2/m      18    16.37      13.8
Imm2      18    16.34      14.0

The lowest of them:
P1; a 3.726, b 5.617, c 27.687, α 88.0, β 88.1, γ 89.9
Rb 0.142 0.719 0.405
Rb 0.812 0.283 0.595
Rb 0.737 0.757 0.962
Rb 0.220 0.244 0.038
Ca 0.304 0.804 0.686
Ca 0.651 0.198 0.314
Ca 0.756 0.270 0.887
Ca 0.200 0.732 0.113
Ca 0.685 0.221 0.176
Ca 0.167 0.710 0.251
Ca 0.789 0.292 0.749
Ca 0.271 0.781 0.824
Au 0.483 0.791 0.539
Au 0.471 0.211 0.461
F 0.652 0.697 0.474
F 0.302 0.306 0.526
F 0.149 0.445 0.321
F 0.667 0.961 0.247
F 0.288 0.542 0.752
F 0.772 0.531 0.820
F 0.806 0.557 0.679
F 0.289 0.041 0.753
F 0.667 0.460 0.248
F 0.184 0.470 0.180
F 0.772 0.031 0.821
F 0.737 0.256 0.967
F 0.701 0.983 0.108
F 0.702 0.482 0.108
F 0.184 0.970 0.179
F 0.220 0.745 0.033
F 0.255 0.018 0.892
F 0.255 0.519 0.892
F 0.637 0.114 0.395
F 0.805 0.046 0.683
F 0.317 0.889 0.605
F 0.151 0.956 0.317
Rb has 6 or 8 F at 2.60–3.03 Å; Ca has 7 or 8 F at 2.21–2.44 Å; Au has 2 F at 1.97–2.01 Å.

The lowest states of the two searches for Rb2Ca5AuF13, in the potential:
group  atoms  Å³/atom  meV/atom
P2/m      42    16.34       0.0
Pmc21     42    16.29       0.9
P1        42    16.50       7.8
P1        42    15.76      14.2
P1        42    15.65      15.5
P1        42    15.83      15.7
Cm        21    15.57      41.8
Pm        21    15.04      43.0
P1        21    15.55      43.5
P1        42    15.55      43.6
Cm        21    15.63      43.9
P1        42    15.83      44.0

The lowest of them:
P2/m; a 10.960, b 3.751, c 16.699, α 90.0, β 91.6, γ 90.0
Rb 2n 0.861 0.500 0.891
Rb 2n 0.754 0.500 0.128
Ca 2n 0.754 0.500 0.623
Ca 2m 0.495 0.000 0.272
Ca 2n 0.744 0.500 0.386
Ca 1g 0.500 0.000 0.500
Ca 2m 0.986 0.000 0.276
Ca 1c 0.000 0.000 0.500
Au 2m 0.591 0.000 0.933
F 2n 0.616 0.500 0.270
F 2m 0.628 0.000 0.619
F 2n 0.874 0.500 0.503
F 2m 0.869 0.000 0.388
F 2m 0.443 0.000 0.862
F 2n 0.889 0.500 0.735
F 2n 0.369 0.500 0.259
F 2m 0.880 0.000 0.617
F 2m 0.747 0.000 0.996
F 2n 0.626 0.500 0.503
F 2m 0.619 0.000 0.387
F 2m 0.034 0.000 0.859
F 2n 0.866 0.500 0.273
Rb has 5 or 8 F at 2.65–3.00 Å; Ca has 7 or 8 F at 2.25–2.43 Å; Au has 2 F at 1.98 Å.

The lowest states of the two searches for Rb3Ca4Au2F13, in the potential:
group  atoms  Å³/atom  meV/atom
P1        22    17.34       0.0
C2/m      44    17.28       4.6
C2/m      44    17.23       6.5
P-1       44    17.23       6.5
P1        44    17.07       7.2
P1        22    17.37       7.9
P1        22    18.14      32.0
P1        44    17.71      34.0
P1        44    17.20      34.1
P1        22    18.94      34.4
P1        44    17.57      34.6
P1        44    17.72      35.1

The lowest of them:
P1; a 3.634, b 9.602, c 11.072, α 99.2, β 90.0, γ 90.1
Rb 0.811 0.132 0.682
Rb 0.313 0.124 0.015
Rb 0.806 0.470 0.245
Ca 0.310 0.791 0.460
Ca 0.811 0.793 0.130
Ca 0.309 0.504 0.915
Ca 0.810 0.802 0.792
Au 0.307 0.157 0.376
Au 0.310 0.440 0.573
F 0.810 0.761 0.334
F 0.310 0.657 0.768
F 0.304 0.269 0.241
F 0.312 0.351 0.726
F 0.810 0.646 0.940
F 0.309 0.620 0.118
F 0.811 0.926 0.980
F 0.809 0.361 0.955
F 0.810 0.804 0.585
F 0.311 0.919 0.187
F 0.311 0.956 0.777
F 0.307 0.550 0.433
F 0.311 0.031 0.504
Rb has 7 F at 2.62–3.16 Å; Ca has 6 or 7 F at 2.22–2.45 Å; Au has 2 F at 1.98–2.02 Å.

The lowest states of the two searches for Rb3Ca3Au2F11, in the potential:
group  atoms  Å³/atom  meV/atom
P1        38    17.93       0.0
P1        38    18.00       0.8
P1        38    17.96       1.6
P1        19    18.24       2.7
P1        38    17.89       3.5
P1        38    18.05       5.8
P1        57    18.02       6.3
P1        38    17.88       6.5
P1        38    18.58       7.5
P1        19    17.80       7.5
P1        19    17.79       7.9
P1        19    17.23       8.0

The lowest of them:
P1; a 7.209, b 8.054, c 13.117, α 88.4, β 87.2, γ 63.6
Rb 0.531 0.595 0.390
Rb 0.736 0.096 0.873
Rb 0.790 0.106 0.374
Rb 0.048 0.592 0.389
Rb 0.254 0.097 0.873
Rb 0.280 0.101 0.378
Ca 0.223 0.637 0.858
Ca 0.415 0.299 0.626
Ca 0.394 0.838 0.638
Ca 0.745 0.586 0.895
Ca 0.890 0.350 0.621
Ca 0.894 0.838 0.637
Au 0.472 0.423 0.115
Au 0.140 0.848 0.130
Au 0.015 0.420 0.113
Au 0.647 0.844 0.140
F 0.170 0.842 0.279
F 0.769 0.141 0.602
F 0.515 0.483 0.969
F 0.106 0.893 0.742
F 0.417 0.325 0.460
F 0.163 0.824 0.523
F 0.370 0.359 0.795
F 0.538 0.525 0.622
F 0.103 0.865 0.979
F 0.471 0.720 0.807
F 0.438 0.358 0.257
F 0.673 0.842 0.289
F 0.222 0.142 0.603
F 0.065 0.483 0.968
F 0.560 0.994 0.712
F 0.901 0.354 0.455
F 0.671 0.803 0.528
F 0.880 0.338 0.798
F 0.067 0.525 0.621
F 0.611 0.853 0.990
F 0.902 0.718 0.805
F 0.961 0.352 0.251
Rb has 7 to 9 F at 2.67–3.14 Å; Ca has 6 or 7 F at 2.16–2.47 Å; Au has 2 F at 1.95–2.01 Å.

The lowest states of the two searches for RbCa3AuF8, in the potential:
group  atoms  Å³/atom  meV/atom
P1        26    15.83       0.0
P1        26    16.11      11.1
P-1       26    16.20      16.5
P1        52    16.01      16.6
P1        52    15.81      17.7
P-1       26    16.86      18.1
P1        52    16.57      18.4
P1        26    16.54      18.5
P-1       26    16.09      22.8
P1        52    16.54      22.9
P1        52    16.69      23.0
P1        26    16.58      23.2

The lowest of them:
P1; a 3.697, b 6.934, c 16.219, α 95.4, β 96.0, γ 90.4
Rb 0.132 0.716 0.092
Rb 0.841 0.054 0.474
Ca 0.544 0.992 0.902
Ca 0.040 0.460 0.890
Ca 0.775 0.591 0.318
Ca 0.450 0.270 0.695
Ca 0.954 0.775 0.703
Ca 0.367 0.559 0.511
Au 0.632 0.235 0.114
Au 0.084 0.118 0.267
F 0.889 0.735 0.553
F 0.431 0.599 0.653
F 0.320 0.734 0.391
F 0.933 0.087 0.661
F 0.889 0.848 0.247
F 0.481 0.931 0.760
F 0.606 0.978 0.048
F 0.515 0.287 0.839
F 0.576 0.579 0.967
F 0.065 0.169 0.946
F 0.258 0.392 0.294
F 0.975 0.459 0.749
F 0.830 0.437 0.433
F 0.382 0.267 0.553
F 0.666 0.499 0.176
F 0.028 0.790 0.868
Rb has 6 or 7 F at 2.62–3.04 Å; Ca has 7 or 8 F at 2.20–2.66 Å; Au has 2 F at 1.98–2.00 Å.
